# Powder patterns and thermal motion: Na4MnSiPt2Pb4CSeF36, polymorph S518

DFT here is VASP in r²SCAN+rVV10.

The nominal charges in Na4MnSiPt2Pb4CSeF36 are Na +1, Mn +4, Si +4, Pt +4, Pb +2, C +4, Se +4 and F -1.

Conventional cell of polymorph S518 at 300 K, from DFT's static cell and the learned potential's expansion by zero-point and thermal motion together
| Space group | a (Å) | b | c | α (°) | β | γ |
| --- | --- | --- | --- | --- | --- | --- |
| P1 | 8.706 | 9.638 | 9.919 | 65.1 | 83.3 | 75.6 |

Its highest X-ray peaks from 2θ = 3.1° to 70°, simulated for a wavelength of 1.5406 Å and lines 0.12° wide, each given by the reflection that adds the most at its top, and how far the learned potential's own cell would shift that
| h k l | d (Å) | 2θ (°) | Peak's height (highest = 100) | Shift in 2θ (°) |
| --- | --- | --- | --- | --- |
| 0 1 0 | 8.520 | 10.37 | 100 | −0.02 |
| 0 1 1 | 8.037 | 11.00 | 54 | −0.07 |
| 1 1 2 | 4.512 | 19.66 | 41 | −0.13 |
| 1 2 0 | 4.196 | 21.15 | 50 | −0.11 |
| 1 0 2 | 3.989 | 22.27 | 64 | −0.13 |
| −2 1 1 | 3.434 | 25.93 | 56 | −0.22 |

Mean square displacements in S518 at 300 K, in the learned potential (Å²)
| C | F | Na | Si | Mn | Se | Pt | Pb |
| --- | --- | --- | --- | --- | --- | --- | --- |
| 0.0342 | 0.0365 | 0.0335 | 0.0150 | 0.0162 | 0.0216 | 0.0157 | 0.0197 |

Limits and warnings
Texture, absorption, anomalous scattering and diffuse scattering are left out.
The neutron pattern is the nuclei's alone, with no magnetic lines.
In S518 62% of the rms force at 300 K isn't harmonic, so its values at that temperature and above are rough.
No separate long-range electric term is added to the phonons, so the splitting of longitudinal from transverse optical modes is missing at Γ and rough near it.
Fluorescence from Mn would raise the background at this wavelength (copper Kα₁).
